# Vibrations at the zone centre, in DFT: In2Ni3Si3, polymorph S8

The nominal charges in In2Ni3Si3 are In +3, Ni +2 and Si -4.

Settings, polymorph S8 of In2Ni3Si3
Our DFT code, 500 eV, 0 K, no spin or spin–orbit coupling; structure and forces: r²SCAN+rVV10
occupations: Gaussian smearing of 0.1 eV; no gap in r²SCAN+rVV10 on the 10×8×2 k-mesh
error bars cover: k-mesh, cutoff, step and force noise; never the functional's error or temperature
not calculated: wave vectors other than Γ, anharmonicity

Optical modes at Γ, polymorph S8 of In2Ni3Si3: P1, 32 atoms, 15.12 Å³/atom
modes: 93; imaginary: 0; noise floor of the force constants, for the lowest mode: 2 cm⁻¹
total energy at rest: -3833.8712 eV/atom, comparable only within one build of our DFT code
Raman active: 93A; infrared active: 93A; silent: none
mode  cm⁻¹         symmetry  kinetic energy; motion
1     12.6 ± 0.3   A         In 90%
2     21.7         A         In 61%, Ni 26%
92    402.2        A         Si 75%, Ni 25%; stretches Ni–Si
93    406.7 ± 0.4  A         Si 77%, Ni 23%; stretches Ni–Si

The learned potential's modes at Γ less DFT's, paired in order, polymorph S8 of In2Ni3Si3
mean: -1.6 cm⁻¹; root mean square: 4.2; largest in size: 12.3
the potential's lowest: 15 cm⁻¹; its highest: 415

Wall time and hardware
Our DFT code, r²SCAN+rVV10, a relaxation of the cell and the atoms: 32 atoms (P1 at rest), 10×8×2 k-points, 500 eV, 22 s on one NVIDIA H100 GPU
Our DFT code, r²SCAN+rVV10, the forces and stress at rest: 32 atoms (P1 at rest), 10×8×2 k-points, 500 eV, 8 s on one NVIDIA H100 GPU
Our DFT code, r²SCAN+rVV10, the forces of a displaced cell: 32 atoms (P1 at rest), 10×8×2 k-points, 500 eV, 8 s (median of 192 runs) on one NVIDIA H100 GPU
Our DFT code, r²SCAN+rVV10, the forces of a frozen mode: 32 atoms (P1 at rest), 10×8×2 k-points, 500 eV, 8 s (median of 4 runs) on one NVIDIA H100 GPU
Our DFT code, r²SCAN+rVV10, the forces of a frozen mode: 32 atoms (P1 at rest), 14×11×2 k-points, 500 eV, 12 s (median of 4 runs) on one NVIDIA H100 GPU
Our DFT code, r²SCAN+rVV10, the forces of a frozen mode: 32 atoms (P1 at rest), 10×8×2 k-points, 650 eV, 8 s (median of 4 runs) on one NVIDIA H100 GPU
